# A search for the first reaction for F1-1: BaSr2Br3Cl3

Its self-consistent runs, the preliminary ones and those for corrections included. Energies and band edges depend on the cutoff and k-points, and different programs and functionals share no zero
| Program | Functional | Cutoff (eV) | Cell | Å³/atom | k-points | Energy (eV) | Pressure (GPa) | Largest force (eV/Å) |
| --- | --- | --- | --- | --- | --- | --- | --- | --- |
| VASP | r2scan+rvv10 (spin) | 500 | Ba4Br4Cl4 | 31.582 | 8 | −218.46160 |  | 0.0282 |
| VASP | r2scan+rvv10 | 600 | Ba4Br4Cl4 | 30.867 | 6 | −218.49382 | −0.008 | 0.0022 |
| VASP | r2scan+rvv10 | 600 | Ba4Br4Cl4 | 30.867 | 18 | −218.49966 | 0.036 | 0.0037 |
| VASP | r2scan+rvv10 (spin) | 500 | Sr4Br4Cl4 | 27.627 | 8 | −185.86484 |  | 0.0258 |
| VASP | r2scan+rvv10 | 600 | Sr4Br4Cl4 | 27.081 | 6 | −185.88781 | 0.002 | 0.0050 |
| VASP | r2scan+rvv10 | 600 | Sr4Br4Cl4 | 27.081 | 18 | −185.89023 | 0.044 | 0.0051 |
| VASP | r2scan+rvv10 | 600 | O1H2 | 650.000 | 1 | −15.06425 | −0.002 | 0.0013 |
| VASP | r2scan+rvv10 | 600 | O1H2 | 650.000 | 1 | −15.06427 | −0.002 | 0.0012 |
| VASP | r2scan+rvv10 (spin) | 500 | H24O12 | 7.553 | 6 | −189.25167 |  | 0.1471 |
| VASP | r2scan+rvv10 | 600 | H24O12 | 7.623 | 6 | −189.36404 | 0.038 | 0.0119 |
| VASP | r2scan+rvv10 | 600 | H24O12 | 7.623 | 16 | −189.36406 | −0.232 | 0.0119 |
| VASP | r2scan+rvv10 (spin) | 500 | H24O12 | 7.799 | 6 | −189.14530 |  | 0.1302 |
| VASP | r2scan+rvv10 | 600 | H24O12 | 7.701 | 6 | −189.29033 | 0.054 | 0.0072 |
| VASP | r2scan+rvv10 | 600 | H24O12 | 7.701 | 18 | −189.29000 | −0.189 | 0.0077 |
| VASP | r2scan+rvv10 (spin) | 500 | H8O4 | 6.227 | 12 | −63.04217 |  | 0.1829 |
| VASP | r2scan+rvv10 | 600 | H8O4 | 6.064 | 12 | −63.09340 | 0.126 | 0.0226 |
| VASP | r2scan+rvv10 | 600 | H8O4 | 6.064 | 40 | −63.09294 | −0.169 | 0.0225 |
| VASP | r2scan+rvv10 (spin) | 500 | Sr4H8Br8O4 | 18.997 | 8 | −275.97466 |  | 0.1479 |
| VASP | r2scan+rvv10 | 600 | Sr4H8Br8O4 | 18.531 | 6 | −276.04529 | 0.007 | 0.0031 |
| VASP | r2scan+rvv10 | 600 | Sr4H8Br8O4 | 18.531 | 18 | −276.05374 | −0.051 | 0.0033 |
| VASP | r2scan+rvv10 (spin) | 500 | Sr2H8Cl4O4 | 13.396 | 10 | −143.14479 |  | 0.2036 |
| VASP | r2scan+rvv10 | 600 | Sr2H8Cl4O4 | 13.045 | 8 | −143.21586 | 0.018 | 0.0154 |
| VASP | r2scan+rvv10 | 600 | Sr2H8Cl4O4 | 13.045 | 32 | −143.21604 | −0.030 | 0.0163 |
| VASP | r2scan+rvv10 (spin) | 500 | Sr2H8Br4O4 | 14.496 | 8 | −169.71265 |  | 0.1930 |
| VASP | r2scan+rvv10 | 600 | Sr2H8Br4O4 | 14.253 | 7 | −169.76383 | −0.016 | 0.0107 |
| VASP | r2scan+rvv10 | 600 | Sr2H8Br4O4 | 14.253 | 23 | −169.77253 | −0.092 | 0.0117 |
| VASP | r2scan+rvv10 (spin) | 500 | Cl8H8O4Sr4 | 16.731 | 8 | −222.75207 |  | 0.1644 |
| VASP | r2scan+rvv10 | 600 | Cl8H8O4Sr4 | 16.306 | 6 | −222.84019 | 0.035 | 0.0218 |
| VASP | r2scan+rvv10 | 600 | Cl8H8O4Sr4 | 16.306 | 18 | −222.84408 | 0.034 | 0.0212 |
